# Searches of neighbouring compositions: Sn5PbCO4

DFT here is VASP in r²SCAN+rVV10. “The potential” is a learned interatomic potential.

Sn3Pb, as DFT relaxed it:
P1; a 6.733, b 6.751, c 15.447, α 86.7, β 86.8, γ 76.5
Sn 0.296 0.301 0.825
Sn 0.471 0.477 0.982
Sn 0.013 0.521 0.023
Sn 0.186 0.688 0.185
Sn 0.885 0.902 0.905
Sn 0.601 0.103 0.105
Sn 0.436 0.932 0.944
Sn 0.060 0.063 0.065
Sn 0.642 0.648 0.145
Sn 0.813 0.819 0.309
Sn 0.355 0.852 0.344
Sn 0.228 0.233 0.227
Sn 0.944 0.438 0.427
Sn 0.771 0.275 0.266
Sn 0.400 0.404 0.390
Sn 0.992 0.991 0.466
Sn 0.848 0.348 0.864
Sn 0.586 0.548 0.552
Pb 0.531 0.013 0.514
Pb 0.145 0.145 0.645
Pb 0.664 0.204 0.693
Pb 0.257 0.762 0.779
Pb 0.119 0.618 0.591
Pb 0.739 0.711 0.730
Sn has 6 or 7 neighbours at 2.98–3.74 Å; Pb has 6 to 8 neighbours at 3.07–3.75 Å.

The relaxation of Sn3Pb on the coarser k-mesh, printed by the script:
step   energy/eV  volume/Å³  force/(eV/Å)  pressure/GPa  cycles
   1  -769.02073    665.679        0.0844         1.066      14
   2  -769.06359    679.081        0.0821          0.03      20
   3  -769.08871    678.584        0.0739         0.018      16
   4  -769.09825    678.298        0.0484         0.001      14
   5  -769.09995    678.651        0.0346         -0.02      13
   6  -769.10508     678.11        0.0095         0.064      15
   7  -768.93769    678.109        0.1042         0.161      18
   8  -768.90059     691.76        0.1122        -0.902      23
   9  -769.02562    678.382         0.053         0.244      18
  10  -769.03376      682.1        0.0409         -0.11      16
  11  -769.00985      682.1        0.0905        -0.003      18
  12  -768.99182    668.547        0.0889         0.856      14
  13  -769.08145    679.402        0.0545        -0.028      13
  14  -769.07086    674.634        0.1023         0.365      13
  15  -769.10181    677.031        0.0314         0.089      13
  16  -769.09928    676.653        0.0342         0.159      14
  17    -769.105    676.841        0.0154          0.24      13
  18  -769.10482    678.446        0.0211        -0.007      16
  19  -769.10629    677.643        0.0092         0.116      17
  20  -768.93862    677.643        0.1068         0.048      43
  21  -768.88245    664.179        0.1054         1.335      13
  22  -769.02512    677.641        0.0531        -0.042      15
  23  -769.03392    677.701        0.0368         0.417      13
  24  -769.03654    680.922        0.0415        -0.032      18
  25  -769.03481    683.096        0.0297        -0.264      15
  26  -769.03833    680.846        0.0166        -0.045      15

VASP's OSZICAR for Sn3Pb, on the final 5×5×2 k-mesh:
       N       E                     dE             d eps       ncg     rms          rms(c)
DAV:   1    -0.768919731490E+03   -0.76892E+03   -0.62855E+00 18440   0.231E+01    0.179E+00
DAV:   2    -0.769020998094E+03   -0.10127E+00   -0.12080E+00 20630   0.364E+01    0.142E+00
DAV:   3    -0.769013199251E+03    0.77988E-02   -0.36080E-01 19320   0.173E+01    0.111E+00
DAV:   4    -0.769061794601E+03   -0.48595E-01   -0.31948E-01 19700   0.850E+00    0.527E-01
DAV:   5    -0.769069318876E+03   -0.75243E-02   -0.63114E-02 18960   0.794E+00    0.229E-01
DAV:   6    -0.769069998156E+03   -0.67928E-03   -0.15801E-02 19890   0.256E+00    0.993E-02
DAV:   7    -0.769069991163E+03    0.69925E-05   -0.46102E-03 19640   0.151E+00    0.912E-02
DAV:   8    -0.769069621064E+03    0.37010E-03   -0.15856E-03 19340   0.755E-01    0.494E-02
DAV:   9    -0.769069457437E+03    0.16363E-03   -0.33736E-04 19700   0.266E-01    0.247E-02
DAV:  10    -0.769069307584E+03    0.14985E-03   -0.93602E-05 14460   0.302E-01    0.174E-02
DAV:  11    -0.769069515788E+03   -0.20820E-03   -0.92598E-06  7600   0.215E-01    0.154E-02
DAV:  12    -0.769069479961E+03    0.35828E-04   -0.72285E-06  7310   0.676E-02    0.997E-03
DAV:  13    -0.769069487024E+03   -0.70632E-05   -0.35773E-06  7280   0.590E-02
   1 F= -.76906949E+03 E0= -.76903937E+03  d E =-.602314E-01

SnPbCO4, as DFT relaxed it:
P21/c; a 5.260, b 9.115, c 8.946, α 90.0, β 92.4, γ 90.0
Sn 4e 0.202 0.582 0.197
Pb 4e 0.679 0.665 0.490
C 4e 0.233 0.889 0.246
O 4e 0.030 0.691 0.744
O 4e 0.787 0.970 0.747
O 4e 0.450 0.674 0.740
O 4e 0.284 0.932 0.921
Sn has 3 O at 2.04–2.31 Å; Pb has 4 O at 2.27–2.59 Å; C–O contacts of 1.28–1.29 Å.

The relaxation of SnPbCO4 on the coarser k-mesh, printed by the script:
step   energy/eV  volume/Å³  force/(eV/Å)  pressure/GPa  cycles
   1  -492.12448    427.344        0.3932         1.228      11
   2  -492.10807    418.843        0.3865         1.694      11
   3  -492.16324    428.731        0.0422        -0.178      25
   4  -492.16125    425.783        0.0447        -0.041      12
   5    -492.164    426.511        0.0212        -0.001      12
   6  -492.16381    428.477         0.019        -0.091      13

VASP's OSZICAR for SnPbCO4, on the final 5×3×3 k-mesh:
       N       E                     dE             d eps       ncg     rms          rms(c)
DAV:   1    -0.492118596647E+03   -0.49212E+03   -0.49446E+00  8256   0.289E+01    0.213E+00
DAV:   2    -0.492148656811E+03   -0.30060E-01   -0.84806E-01  9600   0.905E+00    0.119E+00
DAV:   3    -0.492163702432E+03   -0.15046E-01   -0.18650E-01  9600   0.471E+00    0.641E-01
DAV:   4    -0.492168849022E+03   -0.51466E-02   -0.34998E-02  9592   0.212E+00    0.469E-01
DAV:   5    -0.492170065834E+03   -0.12168E-02   -0.11853E-02  9600   0.975E-01    0.107E-01
DAV:   6    -0.492170039483E+03    0.26350E-04   -0.23301E-03  9600   0.511E-01    0.665E-02
DAV:   7    -0.492169820302E+03    0.21918E-03   -0.65152E-04  9040   0.279E-01    0.204E-02
DAV:   8    -0.492169771529E+03    0.48772E-04   -0.13705E-04  7224   0.126E-01    0.854E-03
DAV:   9    -0.492169733844E+03    0.37685E-04   -0.31219E-05  5272   0.776E-02    0.350E-03
DAV:  10    -0.492169709948E+03    0.23896E-04   -0.14053E-05  4296   0.566E-02    0.225E-03
DAV:  11    -0.492169709392E+03    0.55648E-06   -0.55741E-06  3872   0.493E-02
   1 F= -.49216971E+03 E0= -.49216971E+03  d E =-.157283E-94

SnCO3, as DFT relaxed it:
P21/c; a 4.516, b 6.381, c 10.655, α 90.0, β 105.6, γ 90.0
Sn 4e 0.209 0.768 0.577
C 4e 0.749 0.500 0.680
O 4e 0.505 0.558 0.711
O 4e 0.927 0.366 0.749
O 4e 0.806 0.572 0.574
Sn has 3 O at 2.14–2.20 Å; C–O contacts of 1.27–1.30 Å.

The relaxation of SnCO3 on the coarser k-mesh, printed by the script:
step   energy/eV  volume/Å³  force/(eV/Å)  pressure/GPa  cycles
   1  -234.52154    301.868        0.3175         0.968      13
   2  -234.52138    295.866        0.3118         1.368      11
   3  -234.54341     297.59        0.0501        -0.059      11
   4  -234.54349    297.581         0.075        -0.297      14
   5  -234.54905      297.5        0.0293        -0.072      13
   6  -234.54986    296.457        0.0235        -0.111      12
   7  -234.54433    293.062        0.0512        -0.058      13
   8  -234.55011    295.075        0.0175        -0.023      13
   9  -234.55104    295.722        0.0089        -0.073      16

VASP's OSZICAR for SnCO3, on the final 5×4×3 k-mesh:
       N       E                     dE             d eps       ncg     rms          rms(c)
DAV:   1    -0.234498184582E+03   -0.23450E+03   -0.39471E+00  8856   0.330E+01    0.192E+00
DAV:   2    -0.234531763555E+03   -0.33579E-01   -0.53436E-01  9176   0.644E+00    0.123E+00
DAV:   3    -0.234551527199E+03   -0.19764E-01   -0.12512E-01  9248   0.427E+00    0.451E-01
DAV:   4    -0.234550699094E+03    0.82811E-03   -0.16669E-02  9368   0.161E+00    0.339E-01
DAV:   5    -0.234550978225E+03   -0.27913E-03   -0.13806E-02  8864   0.711E-01    0.160E-01
DAV:   6    -0.234551162565E+03   -0.18434E-03   -0.21871E-03  8776   0.436E-01    0.541E-02
DAV:   7    -0.234551022554E+03    0.14001E-03   -0.50813E-04  7656   0.244E-01    0.174E-02
DAV:   8    -0.234550966467E+03    0.56087E-04   -0.55413E-05  5528   0.891E-02    0.893E-03
DAV:   9    -0.234550937339E+03    0.29128E-04   -0.38574E-05  5488   0.614E-02    0.339E-03
DAV:  10    -0.234550928085E+03    0.92542E-05   -0.40403E-06  4224   0.494E-02    0.193E-03
DAV:  11    -0.234550937086E+03   -0.90010E-05   -0.27555E-06  4120   0.334E-02    0.111E-03
DAV:  12    -0.234550934729E+03    0.23573E-05   -0.23638E-06  3816   0.370E-02
   1 F= -.23455093E+03 E0= -.23455093E+03  d E =-.307764E-23

Sn2CO4, as DFT relaxed it:
P21/c; a 5.424, b 9.048, c 8.887, α 90.0, β 94.6, γ 90.0
Sn 4e 0.854 0.840 0.008
Sn 4e 0.327 0.924 0.309
C 4e 0.270 0.616 0.267
O 4e 0.065 0.818 0.781
O 4e 0.713 0.526 0.737
O 4e 0.467 0.806 0.755
O 4e 0.198 0.557 0.584
Sn has 3 or 4 O at 2.07–2.53 Å; C–O contacts of 1.28–1.29 Å.

The relaxation of Sn2CO4 on the coarser k-mesh, printed by the script:
step   energy/eV  volume/Å³  force/(eV/Å)  pressure/GPa  cycles
   1  -366.54692    434.345        0.2817         0.978      14
   2   -366.5302    425.711        0.2924         1.395      13
   3  -366.56875     434.77        0.0202        -0.049      19

VASP's OSZICAR for Sn2CO4, on the final 4×3×3 k-mesh:
       N       E                     dE             d eps       ncg     rms          rms(c)
DAV:   1    -0.366507170297E+03   -0.36651E+03   -0.57253E+00  7448   0.311E+01    0.236E+00
DAV:   2    -0.366535509928E+03   -0.28340E-01   -0.92885E-01  7936   0.117E+01    0.129E+00
DAV:   3    -0.366567674554E+03   -0.32165E-01   -0.26683E-01  8176   0.408E+00    0.778E-01
DAV:   4    -0.366569328112E+03   -0.16536E-02   -0.38152E-02  7392   0.321E+00    0.648E-01
DAV:   5    -0.366572238679E+03   -0.29106E-02   -0.21125E-02  7144   0.178E+00    0.136E-01
DAV:   6    -0.366571955255E+03    0.28342E-03   -0.49637E-03  8064   0.100E+00    0.706E-02
DAV:   7    -0.366571701914E+03    0.25334E-03   -0.73449E-04  7560   0.277E-01    0.334E-02
DAV:   8    -0.366571655528E+03    0.46386E-04   -0.10973E-04  5784   0.121E-01    0.195E-02
DAV:   9    -0.366571403222E+03    0.25231E-03   -0.11774E-04  5120   0.923E-02    0.783E-03
DAV:  10    -0.366571363533E+03    0.39689E-04   -0.16056E-05  3416   0.880E-02    0.607E-03
DAV:  11    -0.366571356110E+03    0.74227E-05   -0.68549E-06  3232   0.603E-02
   1 F= -.36657136E+03 E0= -.36657136E+03  d E =-.192099E-22

PbCO3, as DFT relaxed it:
Pnma; a 6.003, b 5.177, c 8.509, α 90.0, β 90.0, γ 90.0
Pb 4c 0.255 0.250 0.417
C 4c 0.408 0.250 0.760
O 8d 0.906 0.035 0.816
O 4c 0.101 0.750 0.412
Pb has 12 C/O at 2.59–3.07 Å; C–O contacts of 1.29 Å.

The relaxation of PbCO3 on the coarser k-mesh, printed by the script:
step   energy/eV  volume/Å³  force/(eV/Å)  pressure/GPa  cycles
   1  -361.44356    272.272        0.1922        -1.455       8
   2  -361.48274    266.856        0.1946        -0.212       9
   3  -361.49181    264.446        0.0087        -0.063      10

VASP's OSZICAR for PbCO3, on the final 5×4×3 k-mesh:
       N       E                     dE             d eps       ncg     rms          rms(c)
DAV:   1    -0.361513505626E+03   -0.36151E+03   -0.25163E+00  4608   0.169E+01    0.154E+00
DAV:   2    -0.361493924585E+03    0.19581E-01   -0.37320E-01  6088   0.406E+00    0.747E-01
DAV:   3    -0.361492860090E+03    0.10645E-02   -0.57432E-02  6400   0.128E+00    0.420E-01
DAV:   4    -0.361492094577E+03    0.76551E-03   -0.84436E-03  6696   0.750E-01    0.196E-01
DAV:   5    -0.361492183325E+03   -0.88748E-04   -0.10796E-03  5336   0.268E-01    0.426E-02
DAV:   6    -0.361492174025E+03    0.93000E-05   -0.23700E-04  6624   0.103E-01    0.129E-02
DAV:   7    -0.361492181228E+03   -0.72025E-05   -0.85862E-06  2986   0.283E-02    0.433E-03
DAV:   8    -0.361492182502E+03   -0.12740E-05   -0.40522E-06  2592   0.189E-02
   1 F= -.36149218E+03 E0= -.36149218E+03  d E =-.347157E-56

SnO2, as DFT relaxed it:
P42/mnm; a 4.747, b 4.747, c 3.201, α 90.0, β 90.0, γ 90.0
Sn 2a 0.500 0.500 0.500
O 4f 0.194 0.806 0.500
Sn has 6 O at 2.05–2.06 Å.

The relaxation of SnO2 on the coarser k-mesh, printed by the script:
step  energy/eV  volume/Å³  force/(eV/Å)  pressure/GPa  cycles
   1  -83.33598     72.544         0.046        -0.988       8
   2  -83.33777      72.13        0.0026         0.104       9

VASP's OSZICAR for SnO2, on the final 7×5×5 k-mesh:
       N       E                     dE             d eps       ncg     rms          rms(c)
DAV:   1    -0.833416128630E+02   -0.83342E+02   -0.18759E+00  4016   0.265E+01    0.229E+00
DAV:   2    -0.833385748461E+02    0.30380E-02   -0.94880E-02  3664   0.938E+00    0.171E+00
DAV:   3    -0.833402067405E+02   -0.16319E-02   -0.10045E-02  3616   0.102E+00    0.632E-01
DAV:   4    -0.833404469213E+02   -0.24018E-03   -0.78759E-04  3856   0.850E-01    0.641E-02
DAV:   5    -0.833404718805E+02   -0.24959E-04   -0.13514E-04  3952   0.106E-01    0.181E-02
DAV:   6    -0.833404690413E+02    0.28392E-05   -0.40194E-06  3328   0.112E-01    0.559E-03
DAV:   7    -0.833404681975E+02    0.84385E-06   -0.52060E-07  2208   0.148E-02
   1 F= -.83340468E+02 E0= -.83340468E+02  d E =-.139607E-38

C, as DFT relaxed it:
R-3m; a 2.455, b 2.455, c 9.983, α 90.0, β 90.0, γ 120.0
C 6c 0.333 0.667 0.833
C–C contacts of 1.42 Å.

The relaxation of C on the coarser k-mesh, printed by the script:
step  energy/eV  volume/Å³  force/(eV/Å)  pressure/GPa  cycles
   1  -19.74072     18.795        0.0111        -0.225       6
   2   -19.7448     18.413        0.0983        -0.179       8
   3  -19.75034     17.425        0.1488         0.029       8
   4  -19.75082     17.332        0.0632        -0.023       6
   5  -19.75098     17.366        0.0048         -0.03       7

VASP's OSZICAR for C, on the final 17×16×10 k-mesh:
       N       E                     dE             d eps       ncg     rms          rms(c)
DAV:   1    -0.197526314751E+02   -0.19753E+02   -0.26505E-01 47522   0.656E+00    0.392E-01
DAV:   2    -0.197511482761E+02    0.14832E-02   -0.40661E-03 69217   0.468E-01    0.231E-01
DAV:   3    -0.197507218018E+02    0.42647E-03   -0.12704E-03 58042   0.246E-01    0.281E-02
DAV:   4    -0.197507253063E+02   -0.35045E-05   -0.35752E-05 62690   0.428E-02    0.120E-02
DAV:   5    -0.197507258165E+02   -0.51013E-06   -0.63658E-07 57149   0.654E-03
   1 F= -.19750726E+02 E0= -.19750697E+02  d E =-.580287E-04

CO2, as DFT relaxed it:
Pa-3; a 5.443, b 5.443, c 5.443, α 90.0, β 90.0, γ 90.0
C 4a 0.000 0.000 0.000
O 8c 0.123 0.123 0.123
C–O contacts of 1.16 Å.

The relaxation of CO2 on the coarser k-mesh, printed by the script:
step   energy/eV  volume/Å³  force/(eV/Å)  pressure/GPa  cycles
   1  -102.08646    176.796        0.2552        -0.267       8
   2  -102.10257    173.284        0.2746        -0.077       9
   3  -102.13338    162.198        0.1807         0.267      10
   4   -102.1341    160.427        0.0164        -0.039       9
   5  -102.13434    161.279        0.0154        -0.263      12

VASP's OSZICAR for CO2, on the final 4×4×4 k-mesh:
       N       E                     dE             d eps       ncg     rms          rms(c)
DAV:   1    -0.102190130628E+03   -0.10219E+03   -0.14237E+00  1192   0.178E+01    0.160E+00
DAV:   2    -0.102133762340E+03    0.56368E-01   -0.19718E-01  1536   0.547E+00    0.585E-01
DAV:   3    -0.102135168974E+03   -0.14066E-02   -0.23677E-02  1672   0.895E-01    0.326E-01
DAV:   4    -0.102135375458E+03   -0.20648E-03   -0.24686E-03  1752   0.578E-01    0.940E-02
DAV:   5    -0.102135338058E+03    0.37399E-04   -0.47177E-04  1860   0.219E-01    0.421E-02
DAV:   6    -0.102135332753E+03    0.53056E-05   -0.44346E-05  1632   0.724E-02    0.717E-03
DAV:   7    -0.102135334370E+03   -0.16172E-05   -0.56043E-06  1016   0.212E-02
   1 F= -.10213533E+03 E0= -.10213533E+03  d E =-.631884E-22

The lowest states of the two searches for Sn2CO4, in the potential:
group    atoms  Å³/atom  meV/atom
P21/c       28    15.51       0.0
Pnma        56    15.44       0.7
Pnma        56    15.44       0.7
P21/c       28    16.24       6.0
P21/c       28    15.23       9.7
P21/c       28    15.24       9.7
P1          28    15.18      12.3
P1          28    15.18      12.3
P21/c       28    16.17      17.2
P212121     28    15.21      18.3
P212121     28    15.21      18.3
P21/c       28    15.57      21.0

The lowest of them:
P21/c; a 5.442, b 9.040, c 8.858, α 90.0, β 94.5, γ 90.0
Sn 4e 0.856 0.341 0.509
Sn 4e 0.328 0.425 0.808
C 4e 0.273 0.118 0.767
O 4e 0.067 0.317 0.281
O 4e 0.708 0.024 0.235
O 4e 0.467 0.303 0.255
O 4e 0.195 0.056 0.084
Sn has 3 or 4 O at 2.06–2.53 Å; C–O contacts of 1.28–1.29 Å.

The lowest states of the two searches for Sn3Pb, in the potential:
group  atoms  Å³/atom  meV/atom
P1        24    27.74       0.0
P1        24    27.75       1.1
P1        24    27.75       1.2
P1        24    27.75       1.3
C2/m       8    27.76       1.9
P1        24    27.75       2.0
P1        32    27.73       2.6
P1        32    27.73       2.9
P1        32    27.74       2.9
C2/m      32    27.73       3.1
P1        12    27.75       3.1
P1        24    27.75       3.1

The lowest of them:
P1; a 6.665, b 6.669, c 15.394, α 87.4, β 87.0, γ 77.1
Sn 0.701 0.711 0.174
Sn 0.522 0.534 0.018
Sn 0.480 0.988 0.975
Sn 0.311 0.815 0.814
Sn 0.105 0.117 0.096
Sn 0.895 0.398 0.895
Sn 0.068 0.564 0.055
Sn 0.939 0.941 0.936
Sn 0.353 0.359 0.855
Sn 0.182 0.188 0.692
Sn 0.145 0.642 0.654
Sn 0.769 0.769 0.774
Sn 0.560 0.047 0.573
Sn 0.726 0.225 0.734
Sn 0.596 0.595 0.612
Sn 0.008 0.010 0.536
Sn 0.654 0.159 0.135
Sn 0.453 0.407 0.449
Pb 0.983 0.471 0.485
Pb 0.854 0.862 0.355
Pb 0.796 0.345 0.306
Pb 0.238 0.739 0.220
Pb 0.378 0.875 0.408
Pb 0.289 0.257 0.272
Sn has 6 neighbours at 2.97–3.29 Å; Pb has 6 to 8 neighbours at 3.07–3.68 Å.

The lowest states of the two searches for SnCO3, in the potential:
group    atoms  Å³/atom  meV/atom
P21/c       20    15.09       0.0
P21/c       20    15.11       0.0
Pna21       20    15.32       3.3
Pna21       20    15.33       3.3
P213        20    17.48       4.4
P212121     20    15.16       5.0
Cmce        20    13.86       7.9
P21/c       20    13.87       7.9
Cc          10    14.57       8.0
Cc          10    14.58       8.0
P212121     20    15.96       8.8
P21/c       20    13.39       9.1

The lowest of them:
P21/c; a 4.522, b 6.302, c 10.962, α 90.0, β 104.9, γ 90.0
Sn 4e 0.214 0.262 0.087
C 4e 0.746 0.984 0.176
O 4e 0.499 0.036 0.206
O 4e 0.922 0.847 0.243
O 4e 0.810 0.065 0.078
Sn has 3 O at 2.13–2.19 Å; C–O contacts of 1.27–1.30 Å.

The lowest states of the two searches for SnPbCO4, in the potential:
group  atoms  Å³/atom  meV/atom
P21/c     28    15.26       0.0
P1        56    15.25       1.0
P1        56    15.24       1.5
P1        56    15.26       1.7
P1        56    15.25       1.8
P1        56    15.25       1.8
P1        28    15.27       1.8
P1        28    15.26       1.8
P1        28    15.22       2.4
Pc        28    15.28       2.7
P1        56    15.24       2.7
P21       28    15.34       2.9

The lowest of them:
P21/c; a 5.294, b 9.085, c 8.896, α 90.0, β 92.8, γ 90.0
Sn 4e 0.196 0.082 0.696
Pb 4e 0.672 0.164 0.990
C 4e 0.231 0.387 0.745
O 4e 0.030 0.193 0.244
O 4e 0.791 0.471 0.249
O 4e 0.447 0.175 0.239
O 4e 0.288 0.434 0.420
Sn has 3 O at 2.03–2.28 Å; Pb has 4 O at 2.25–2.58 Å; C–O contacts of 1.28–1.29 Å.

The lowest states of the two searches for Sn6CO4, in the potential:
group   atoms  Å³/atom  meV/atom
P1         22    19.20       0.0
P1         22    19.63       4.2
P-1        22    18.99       6.8
C2/m       22    18.26       8.3
P1         22    18.59       8.5
P1         44    19.43       9.0
P1         22    18.86       9.4
P1         22    18.61      29.0
P1         22    19.00      30.6
P21212     22    18.40      31.6
C2         22    18.16      33.9
C2         11    18.25      39.4

The lowest of them:
P1; a 4.679, b 5.357, c 17.101, α 97.7, β 96.1, γ 90.0
Sn 0.137 0.295 0.563
Sn 0.240 0.077 0.316
Sn 0.202 0.552 0.163
Sn 0.692 0.053 0.164
Sn 0.769 0.579 0.315
Sn 0.597 0.223 0.465
Sn 0.134 0.985 0.005
Sn 0.103 0.409 0.841
Sn 0.912 0.819 0.620
Sn 0.563 0.352 0.708
Sn 0.578 0.912 0.848
Sn 0.623 0.486 0.004
C 0.662 0.771 0.498
C 0.578 0.729 0.424
O 0.422 0.781 0.088
O 0.446 0.316 0.247
O 0.499 0.813 0.247
O 0.423 0.282 0.089
O 0.349 0.199 0.930
O 0.342 0.138 0.775
O 0.342 0.623 0.775
O 0.339 0.698 0.930
Sn has 0 to 4 C/O at 2.07–2.92 Å; C–C contacts of 1.27 Å.

The lowest states of the two searches for SnPbC, in the potential:
group  atoms  Å³/atom  meV/atom
C2/m      12    21.37       0.0
P-1       12    21.37       0.0
P-1       48    21.43       1.2
P-1       24    21.88       4.4
P-1       36    22.70       8.9
P1        24    21.92       8.9
P1        48    21.50       9.7
P1        24    22.09      10.1
Cm        24    21.29      11.2
P1        24    22.05      11.5
P1        36    22.70      11.6
P1        24    22.03      13.4

The lowest of them:
C2/m; a 29.745, b 3.436, c 5.035, α 90.0, β 94.8, γ 90.0
Sn 4i 0.912 0.000 0.830
Sn 4i 0.933 0.500 0.339
Pb 4i 0.831 0.000 0.289
Pb 4i 0.782 0.500 0.765
C 4i 0.989 0.000 0.368
C 4i 0.989 0.000 0.872
Sn has 1 or 2 C at 2.30–2.40 Å; C–C contacts of 1.39–1.43 Å.

The lowest states of the two searches for Sn11Pb2C2O9, in the potential:
group  atoms  Å³/atom  meV/atom
P1        48    19.82       0.0
P1        48    19.82       4.6
P1        48    20.05       5.0
P1        48    20.05       5.2
P1        48    20.02       6.0
P1        48    20.35       6.0
P1        48    20.68      30.9
P1        48    20.57      31.7
P1        48    20.66      32.0
P1        48    20.50      32.5
P1        48    20.72      32.5
P1        48    20.65      33.4

The lowest of them:
P1; a 5.579, b 12.706, c 13.767, α 99.1, β 90.3, γ 99.0
Sn 0.627 0.794 0.648
Sn 0.420 0.160 0.814
Sn 0.248 0.100 0.392
Sn 0.137 0.795 0.180
Sn 0.235 0.016 0.139
Sn 0.210 0.931 0.618
Sn 0.785 0.011 0.766
Sn 0.728 0.030 0.546
Sn 0.785 0.189 0.371
Sn 0.611 0.713 0.148
Sn 0.170 0.867 0.390
Sn 0.912 0.346 0.573
Sn 0.046 0.523 0.047
Sn 0.523 0.466 0.886
Sn 0.470 0.392 0.399
Sn 0.062 0.585 0.463
Sn 0.974 0.276 0.907
Sn 0.503 0.283 0.054
Sn 0.533 0.516 0.632
Sn 0.304 0.198 0.612
Sn 0.647 0.801 0.435
Sn 0.047 0.245 0.190
Pb 0.111 0.739 0.743
Pb 0.213 0.957 0.891
Pb 0.735 0.011 0.020
Pb 0.717 0.970 0.256
C 0.017 0.466 0.774
C 0.075 0.500 0.257
C 0.613 0.710 0.946
C 0.580 0.482 0.221
O 0.046 0.540 0.848
O 0.979 0.364 0.779
O 0.023 0.490 0.685
O 0.056 0.457 0.336
O 0.090 0.599 0.259
O 0.077 0.433 0.174
O 0.611 0.702 0.856
O 0.578 0.621 0.991
O 0.645 0.797 0.010
O 0.593 0.538 0.152
O 0.564 0.523 0.312
O 0.583 0.379 0.199
O 0.828 0.219 0.063
O 0.247 0.406 0.977
O 0.751 0.397 0.981
O 0.554 0.345 0.619
O 0.290 0.484 0.509
O 0.774 0.473 0.506
Sn has 0 to 4 C/O at 2.07–3.25 Å; Pb has 0 to 5 C/O at 2.58–3.52 Å; C–O contacts of 1.23–1.36 Å.
Such a cell may have separated into a metal and a compound, so its energy needn't be one phase's.

The lowest states of the two searches for Sn9Pb2C2O8, in the potential:
group  atoms  Å³/atom  meV/atom
P1        42    20.25       0.0
P1        42    21.25       9.2
P1        42    21.15      10.5
P1        42    20.90      12.8
P1        42    20.98      13.5
P1        42    21.03      13.9
P1        42    20.81      17.4
P1        42    20.76      18.0
P1        42    20.72      20.6
P1        42    20.57      20.7
P1        42    20.79      21.4
P1        42    20.79      21.6

The lowest of them:
P1; a 6.266, b 6.437, c 21.549, α 85.5, β 89.3, γ 79.0
Sn 0.787 0.162 0.043
Sn 0.296 0.299 0.042
Sn 0.223 0.742 0.088
Sn 0.646 0.061 0.856
Sn 0.381 0.886 0.963
Sn 0.015 0.248 0.923
Sn 0.247 0.601 0.691
Sn 0.275 0.992 0.786
Sn 0.867 0.654 0.806
Sn 0.755 0.017 0.176
Sn 0.577 0.463 0.259
Sn 0.191 0.377 0.525
Sn 0.680 0.900 0.650
Sn 0.281 0.098 0.170
Sn 0.924 0.328 0.386
Sn 0.630 0.910 0.488
Sn 0.086 0.519 0.219
Sn 0.377 0.504 0.891
Pb 0.079 0.919 0.285
Pb 0.847 0.254 0.742
Pb 0.899 0.721 0.974
Pb 0.725 0.592 0.115
C 0.568 0.517 0.572
C 0.587 0.759 0.369
C 0.403 0.350 0.390
C 0.190 0.976 0.580
O 0.295 0.026 0.528
O 0.088 0.132 0.607
O 0.195 0.781 0.597
O 0.226 0.459 0.368
O 0.568 0.304 0.353
O 0.430 0.284 0.447
O 0.770 0.658 0.393
O 0.531 0.743 0.313
O 0.461 0.883 0.404
O 0.673 0.573 0.616
O 0.467 0.360 0.583
O 0.553 0.607 0.517
O 0.427 0.834 0.711
O 0.926 0.768 0.713
O 0.898 0.387 0.290
O 0.199 0.688 0.813
Sn has 0 to 4 O at 2.07–2.44 Å; Pb has 0 or 4 C/O at 2.90–3.62 Å; C–O contacts of 1.26–1.34 Å.
Such a cell may have separated into a metal and a compound, so its energy needn't be one phase's.
